# Excerpts of the magnetic runs: Ba5VSe4N2 (part 1 of 3)

The nominal charges in Ba5VSe4N2 are Ba +2, V +4, Se -2 and N -3.

Starting structure, polymorph S3, as r²SCAN+rVV10 relaxed it
atoms  volume (Å³ an atom)
24     29.742

Our DFT code, linear response in r²SCAN+U, polymorph S3, in a first state, with U in = V 4.0 eV, cell repeated 2×1×1
Crystal: 48 atoms, lattice volume = 1427.598 Å³
V (atom 4 and its equivalents): n₀ = 3.6195, χ₀ = -0.5826 eV⁻¹, χ = -0.1468 eV⁻¹, U = 5.072 eV

Our DFT code, linear response in r²SCAN+U, polymorph S3, in the lowest state of the search below, with U in = V 5.07 eV, cell repeated 2×1×1
Crystal: 48 atoms, lattice volume = 1427.598 Å³
V (atom 4 and its equivalents): n₀ = 3.5937, χ₀ = -0.5238 eV⁻¹, χ = -0.1441 eV⁻¹, U = 5.016 eV

U by element, polymorph S3. The U used comes from the state before the last search, as the mean over that element's sites, and the last column is how far it moves when recalculated in that search's lowest state
element  U used (eV)  from             change (eV)
V        5.07         linear response  -0.05

Occupation-matrix control in r²SCAN+U, polymorph S3, V with 2 electrons: 12 of 12 starts converged (the shell has 10 high-spin fillings), and the lowest 10 are listed
start               above lowest (eV an ion)  gap (eV)  moments (μB)
↑ z2 x2-y2, ↓ none  0.0000                    1.34      N |m| 0.21 to 0.37 V +1.06,+1.06
↑ z2 xz, ↓ none     0.0000                    1.34      N |m| 0.21 to 0.37 V +1.06,+1.06
↑ z2 yz, ↓ none     0.0000                    1.34      N |m| 0.21 to 0.37 V +1.06,+1.06
↑ xz x2-y2, ↓ none  0.0000                    1.34      N |m| 0.21 to 0.37 V +1.06,+1.06
↑ yz x2-y2, ↓ none  0.0000                    1.34      N |m| 0.21 to 0.37 V +1.06,+1.06
↑ x2-y2 xy, ↓ none  0.0000                    1.34      N |m| 0.20 to 0.37 V +1.06,+1.06
↑ xz yz, ↓ none     0.0000                    1.34      N |m| 0.20 to 0.37 V +1.06,+1.06
↑ z2, ↓ z2          0.0000                    1.34      N |m| 0.21 to 0.37 V -1.06,-1.06
↑ x2-y2, ↓ x2-y2    0.0000                    1.34      N |m| 0.21 to 0.37 V -1.06,-1.06
↑ z2 xy, ↓ none     0.2374                    0.03      N |m| 0.13 to 0.17 V +0.83,+0.83

Our DFT code, U-ramping in r²SCAN+U, polymorph S3 (some columns)
ramp step   1: up U = 0.0000 eV  F+E_penalty+E_count = -110888.05801107 eV  (n_scf = 22, accepted)
ramp step   2: up U = 0.2500 eV  F+E_penalty+E_count = -110887.53662248 eV  (n_scf = 11, accepted)
ramp step   3: up U = 0.5000 eV  F+E_penalty+E_count = -110887.01859450 eV  (n_scf = 11, accepted)
ramp step   4: up U = 1.0000 eV  F+E_penalty+E_count = -110885.99316776 eV  (n_scf = 13, accepted)
ramp step   5: up U = 1.5000 eV  F+E_penalty+E_count = -110884.98280916 eV  (n_scf = 13, accepted)
ramp step   6: up U = 2.2500 eV  F+E_penalty+E_count = -110883.49780204 eV  (n_scf = 15, accepted)
ramp step   7: up U = 3.0000 eV  F+E_penalty+E_count = -110882.05242069 eV  (n_scf = 15, accepted)
ramp step   8: up U = 3.7500 eV  F+E_penalty+E_count = -110880.64983740 eV  (n_scf = 17, accepted)
ramp step   9: up U = 4.5000 eV  F+E_penalty+E_count = -110879.29294602 eV  (n_scf = 18, accepted)
ramp step  10: up U = 5.0700 eV  F+E_penalty+E_count = -110878.29378993 eV  (n_scf = 18, accepted)

The routes to the ground state at that U, polymorph S3. Each is named for its start, which the run is free to leave. The fillings tried have the nominal charge's count of electrons, or one within an electron of it. Where none of them beat the state that the search began with, an element's lowest filling is that state's
route                          E (eV)         gap (eV)  moments (μB)
lowest of all                  -110878.29379  1.342     N -0.37,-0.21,-0.21,-0.37 V +1.06,+1.06
each element's lowest filling  -110878.29379  1.343     N -0.37,-0.21,-0.21,-0.37 V +1.06,+1.06
Our code's search              -110878.29379  1.342     N +0.37,+0.21,+0.21,+0.37 V -1.06,-1.06
U-ramping                      -110878.29379  1.342     N -0.37,-0.21,-0.21,-0.37 V +1.06,+1.06

Unlike fillings after relaxation of the cell and atoms in r²SCAN+U+D4, polymorph S3. The spin orders are calculated on filling 1
state      atoms  volume (Å³ an atom)  space group  E (eV)         gap (eV)  moments (μB)
filling 1  24     30.498               C2           -110880.87869  1.305     N -0.44,-0.23,-0.23,-0.44 V +1.19,+1.19
filling 2  24     30.315               C2/m         -110880.32068  0.329     N -0.14,-0.19,-0.19,-0.14 V +0.87,+0.87

The same in HSE06+D4, polymorph S3
state      E (eV)         gap (eV)  moments (μB)
filling 1  -110712.22815  1.452     N -0.21,-0.12,-0.12,-0.21 V +0.84,+0.83
filling 2  -110712.26515  1.237     N -0.23,-0.12,-0.12,-0.23 V +0.79,+0.79

The primitive cell to which the supercells and wavevectors below refer, and its spins, polymorph S3
a =  -0.0016   6.4888  -0.0004  (Å; length 6.489)
b =  -0.9558  -0.0001   6.6641  (Å; length 6.732)
c =  16.9253  -3.2487   0.0143  (Å; length 17.234)
element  fractional position   moment (μB)
V        0.2473 0.6195 0.4699  +1.19
V        0.7774 0.3798 0.5302  +1.19

Collinear spin orders in r²SCAN+U, polymorph S3: the lowest 14 of 29, each against parallel spins in its own supercell (rows of the matrix on the primitive cell)
supercell    spins                     above parallel (meV a primitive cell)  gap (eV)
100/012/004  uuuuuudd                  3.585                                  1.23
100/011/004  uuuudddd                  3.618                                  1.41
100/011/002  uudd                      7.174                                  1.60
101/011/004  uuuudddd (sizes changed)  165.561                                1.30
101/011/004  uuuddddu (sizes changed)  166.564                                1.42
101/012/004  uuuddduu (sizes changed)  167.807                                1.42
101/012/004  uudduudd (sizes changed)  168.471                                1.53
100/011/003  uududd                    168.557                                1.44
100/011/003  uuuddd                    170.339                                1.45
101/011/003  uuuudd (sizes changed)    216.251                                1.19
101/010/003  uuuddd (sizes changed)    217.285                                1.27
101/011/003  uuuddu (sizes changed)    217.589                                1.23
100/011/004  uududdud                  249.100                                1.40
100/011/004  uuuddddu                  251.777                                1.45
sizes changed or none kept: the order's moments changed size by over a third, or vanished. It is ranked, but left out of any Heisenberg fit

The order that is called the lowest from here on, polymorph S3
uu in 100/010/001

Heisenberg fit, E = −Σ J s·s′ over pairs of unit spins within 13.5 Å, polymorph S3: 22 orders, rms energy 347.583 meV, rms miss of an order that is left out 1.650 meV
pair  distance (Å)  pairs a cell  J (meV)  error (meV)
V–V   3.82–3.83     2             124.055  0.375
V–V   6.02–6.02     2             1.001    0.205
V–V   6.49–6.49     2             15.396   0.137
V–V   6.73–6.73     2             0.666    0.166
V–V   9.14–9.14     2             0.018    0.193
V–V   9.35–9.35     4             0.121    0.085
V–V   9.94–9.94     2             -1.149   0.352
V–V   10.98–10.98   2             -0.135   0.200
V–V   12.19–12.19   2             0.123    0.139
V–V   12.95–12.96   2             0.071    0.193
V–V   12.98–12.98   2             0.648    0.236
V–V   13.46–13.46   2             -0.011   0.101

Our DFT code, HSE06, polymorph S3, the lowest order, run in supercell 100/012/004
Crystal: 96 atoms, lattice volume = 2927.778 Å³
Magnetization: 8.0000 μB (552.0000 up, 544.0000 down)
Absolute magnetization: 15.2186 μB (∫|ρ↑−ρ↓|, with the PAW one-centre terms)
E sigma→0 (E₀):  -442827.721951 eV

Our DFT code, HSE06, polymorph S3, a rival (uuuuuudd in 100/012/004), run in supercell 100/012/004
Crystal: 96 atoms, lattice volume = 2927.778 Å³
Magnetization: 4.0000 μB (550.0000 up, 546.0000 down)
Absolute magnetization: 15.1674 μB (∫|ρ↑−ρ↓|, with the PAW one-centre terms)
E sigma→0 (E₀):  -442827.721130 eV


Classical Monte Carlo on the fitted couplings, without anisotropy, polymorph S3. The order parameter m is the root of the spins' share in their strongest wavevector, and the other columns are the largest cell's. χ is from the net moment's mean square with nothing subtracted, so in a cell with a net moment it grows with the cell
T (K)  m, 512 spins  m, 1152 spins  m, 3456 spins  C (k_B a spin)  χ (μB/T a spin)  net moment / saturation  wavevector
45     0.736         0.609          0.705          1.10            2.17             0.298                    0 0 0.333
55.7   0.675         0.614          0.543          1.16            5.28             0.517                    0 0 0
73.9   0.601         0.720          0.517          0.99            1.13             0.275                    0 0 0.167
91.4   0.577         0.671          0.508          0.95            2.76             0.478                    0 0 0
121    0.494         0.462          0.396          0.94            0.324            0.187                    0 0 0.333
150    0.414         0.393          0.416          1.34            0.667            0.299                    0 0 0.333
199    0.381         0.335          0.286          1.06            0.066            0.104                    0 0 0.333
264    0.323         0.272          0.195          1.08            0.0391           0.090                    0 0 0.333
327    0.304         0.229          0.148          1.14            0.0159           0.064                    0 0 0.167

Peaks in that Monte Carlo, polymorph S3
spins  peak of m's variance (K)  maximum of smoothed C (K)  its height (k_B a spin)
512    35.86                     404                        1.22
1152   129.84                    214                        1.17
3456   143.0                     2 (the coldest run)        1.25
peak of m's variance for 8 sets of couplings drawn from the fit's errors, each cooled through half as many temperatures, 512 spins (K): 90.18, 53.0, 53.06, 52.84, 52.8, 53.35, 53.51, 53.16
their standard deviation (K): 13.11
m at the lowest temperature (2 K), from the smallest cell to the largest: 0.642, 0.751, 0.728
the largest cell's strongest wavevector at the 33 temperatures below the peak: 0 0 0.333 at 21; 0 0 0.167 at 9; 0 0 0 at 3
its highest m there: 0.736

The lowest order after its own relaxation in r²SCAN+U+D4, polymorph S3
state         atoms  volume (Å³ an atom)  space group  E (eV)         gap (eV)  moments (μB)
lowest order  24     30.498               C2           -110880.87869  1.305     N -0.44,-0.23,-0.23,-0.44 V +1.19,+1.19


Our DFT code, the lowest of the runs with spin–orbit coupling, polymorph S3. Fully relativistic potentials give this energy a zero of its own.
  R²SCAN+U gives a shell that isn't half full too little orbital moment, in an f shell by several times, so its orbital and total
  moments here are unreliable
Magnetization: |M| = 1.9998 μB,  M = (-0.0088, +1.9997, -0.0188) μB
E sigma→0 (E₀):  -110716.331223 eV
--- Hubbard shell moments (per corrected site; Tr N in electrons; μ in μ_B) ---
  shell 0 (V): Tr N=3.5201  μ_S=(-0.0081, +1.8646, -0.0179)  μ_L=(-0.0005, -0.0268, -0.0005)  μ=(-0.0086, +1.8378, -0.0184)
  shell 1 (V): Tr N=3.5206  μ_S=(-0.0083, +1.8623, -0.0172)  μ_L=(+0.0006, -0.0267, +0.0008)  μ=(-0.0077, +1.8355, -0.0163)



Our DFT code, high-frequency dielectric response in HSE06, polymorph S3
The run left the spins that it started with, so it sets no share of exact exchange, and the final method is HSE06+D4.

On the structure relaxed in HSE06+D4, polymorph S3 (24 atoms, C2, 29.419 Å³ an atom). The gaps are between the points of a coarse k-mesh, and so are upper limits
method and order        E (eV)         gap (eV)  net moment (μB)  moments (μB)
HSE06+D4, lowest order  -110712.62684  1.281     2.0              N -0.13,-0.09,-0.09,-0.13 V +0.70,+0.70

The lowest order's own cell after that relaxation, and its moments over 0.3 μB, polymorph S3
a =  -0.0020   6.4221  -0.0005  (Å; length 6.422)
b =  -0.9548  -0.0002   6.5742  (Å; length 6.643)
c =  16.7260  -3.2163  -0.0118  (Å; length 17.032)
element  fractional position   moment (μB)
V        0.2532 0.6241 0.4726  +0.70
V        0.7806 0.3750 0.5274  +0.70

Starting structure, polymorph S4, as r²SCAN+rVV10 relaxed it
atoms  volume (Å³ an atom)
48     29.561

Our DFT code, linear response in r²SCAN+U, polymorph S4, in a first state, with U in = V 4.0 eV, cell repeated 1×1×1
Crystal: 48 atoms, lattice volume = 1418.908 Å³
V (atom 8 and its equivalents): n₀ = 3.6142, χ₀ = -0.5799 eV⁻¹, χ = -0.1480 eV⁻¹, U = 5.014 eV
V (atom 9 and its equivalents): n₀ = 3.6142, χ₀ = -0.5799 eV⁻¹, χ = -0.1480 eV⁻¹, U = 5.014 eV
V (atom 10 and its equivalents): n₀ = 3.6142, χ₀ = -0.5794 eV⁻¹, χ = -0.1480 eV⁻¹, U = 5.015 eV
V (atom 11 and its equivalents): n₀ = 3.6142, χ₀ = -0.5794 eV⁻¹, χ = -0.1480 eV⁻¹, U = 5.012 eV

Our DFT code, linear response in r²SCAN+U, polymorph S4, in the lowest state of the search below, with U in = V 5.01 eV, cell repeated 1×1×1
Crystal: 48 atoms, lattice volume = 1418.908 Å³
V (atom 8 and its equivalents): n₀ = 3.5930, χ₀ = -0.5253 eV⁻¹, χ = -0.1447 eV⁻¹, U = 4.995 eV
V (atom 10 and its equivalents): n₀ = 3.5930, χ₀ = -0.5248 eV⁻¹, χ = -0.1447 eV⁻¹, U = 4.993 eV

U by element, polymorph S4. The U used comes from the state before the last search, as the mean over that element's sites, and the last column is how far it moves when recalculated in that search's lowest state
element  U used (eV)  from             change (eV)
V        5.01         linear response  -0.02

Occupation-matrix control in r²SCAN+U, polymorph S4, V with 1 electrons: 5 of 5 starts converged (the shell has 5 high-spin fillings), and the lowest 5 are listed
start            above lowest (eV an ion)  gap (eV)  moments (μB)
↑ z2, ↓ none     0.0000                    1.21      N |m| 0.20 to 0.38 V |m| 1.06 to 1.06
↑ x2-y2, ↓ none  0.0000                    1.21      N |m| 0.20 to 0.38 V |m| 1.06 to 1.06
↑ xy, ↓ none     0.0000                    1.21      N |m| 0.20 to 0.38 V |m| 1.06 to 1.06
↑ yz, ↓ none     0.0000                    1.21      N |m| 0.20 to 0.38 V |m| 1.06 to 1.06
↑ xz, ↓ none     0.2286                    0.17      N |m| 0.12 to 0.16 V |m| 0.82 to 0.82

Our DFT code, U-ramping in r²SCAN+U, polymorph S4 (some columns)
ramp step   1: up U = 0.0000 eV  F+E_penalty+E_count = -221776.03386887 eV  (n_scf = 22, accepted)
ramp step   2: up U = 0.2500 eV  F+E_penalty+E_count = -221774.99588676 eV  (n_scf = 13, accepted)
ramp step   3: up U = 0.5000 eV  F+E_penalty+E_count = -221773.96486872 eV  (n_scf = 13, accepted)
ramp step   4: up U = 1.0000 eV  F+E_penalty+E_count = -221771.92485187 eV  (n_scf = 15, accepted)
ramp step   5: up U = 1.5000 eV  F+E_penalty+E_count = -221769.91597480 eV  (n_scf = 16, accepted)
ramp step   6: up U = 2.2500 eV  F+E_penalty+E_count = -221766.96492303 eV  (n_scf = 19, accepted)
ramp step   7: up U = 3.0000 eV  F+E_penalty+E_count = -221764.09208175 eV  (n_scf = 20, accepted)
ramp step   8: up U = 3.7500 eV  F+E_penalty+E_count = -221761.30093670 eV  (n_scf = 21, accepted)
ramp step   9: up U = 4.5000 eV  F+E_penalty+E_count = -221758.59846719 eV  (n_scf = 21, accepted)
ramp step  10: up U = 5.0100 eV  F+E_penalty+E_count = -221756.81623216 eV  (n_scf = 21, accepted)

The routes to the ground state at that U, polymorph S4. Each is named for its start, which the run is free to leave. The fillings tried have the nominal charge's count of electrons, or one within an electron of it. Where none of them beat the state that the search began with, an element's lowest filling is that state's
route                          E (eV)         gap (eV)  moments (μB)
lowest of all                  -221756.81623  1.211     N -0.20,-0.38,-0.38,-0.20,-0.38,-0.20,-0.38,-0.20 V +1.06,+1.06,+1.06,+1.06
each element's lowest filling  -221756.81622  1.212     N -0.20,-0.38,-0.38,-0.20,-0.38,-0.20,-0.38,-0.20 V +1.06,+1.06,+1.06,+1.06
Our code's search              -221756.81623  1.211     N -0.20,-0.38,-0.38,-0.20,-0.38,-0.20,-0.38,-0.20 V +1.06,+1.06,+1.06,+1.06
U-ramping                      -221756.81623  1.211     N -0.20,-0.38,-0.38,-0.20,-0.38,-0.20,-0.38,-0.20 V +1.06,+1.06,+1.06,+1.06

The state that goes on, after relaxation of the cell and atoms in r²SCAN+U+D4, polymorph S4
state      atoms  volume (Å³ an atom)  space group  E (eV)         gap (eV)  moments (μB)
filling 1  48     30.34                C2           -221761.37746  1.222     N -0.23,-0.45,-0.45,-0.23,-0.45,-0.23,-0.45,-0.23 V +1.19,+1.19,+1.19,+1.19

The primitive cell to which the supercells and wavevectors below refer, and its spins, polymorph S4
a =   4.6678  -4.6679  -0.0028  (Å; length 6.601)
b =   4.6680   4.6681  -0.0027  (Å; length 6.602)
c =  -1.2769   0.0004  33.4182  (Å; length 33.443)
element  fractional position   moment (μB)
V        0.1512 0.7489 0.7650  +1.19
V        0.2517 0.8493 0.2349  +1.19
V        0.6472 0.4859 0.7349  +1.19
V        0.5145 0.3533 0.2651  +1.19

Collinear spin orders in r²SCAN+U, polymorph S4: the lowest 14 of 24, each against parallel spins in its own supercell (rows of the matrix on the primitive cell)
supercell    spins     above parallel (meV a primitive cell)  gap (eV)
100/011/002  uuuududu  8.531                                  1.23
100/010/002  uuuuuuud  234.110                                1.22
101/011/002  uuuuuuud  278.766                                1.04
100/011/002  uuuududd  290.658                                1.11
100/011/002  uuuuudud  297.475                                1.11
101/011/002  uuuuudud  300.419                                1.15
100/011/002  uuuudddd  306.016                                1.33
100/011/002  uududuuu  467.017                                1.17
100/010/001  uuud      468.211                                1.23
100/011/002  uuuddudd  477.097                                1.45
100/011/002  uuuuuudd  518.916                                1.11
100/011/002  uuuuuddd  534.320                                1.33
101/011/002  uuuuuudd  556.510                                1.24
101/011/002  uuuuuddd  578.201                                1.24

The order that is called the lowest from here on, polymorph S4
uuuu in 100/010/001

Heisenberg fit, E = −Σ J s·s′ over pairs of unit spins within 13.5 Å, polymorph S4: 24 orders, rms energy 589.228 meV, rms miss of an order that is left out 19.198 meV
pair  distance (Å)  pairs a cell  J (meV)         error (meV)
V–V   3.85–3.85     4             115.676         1.582
V–V   5.99–5.99     4             1.062           1.677
V–V   6.60–6.60     8             8.854           0.690
V–V   9.00–9.00     4             not determined
V–V   9.34–9.34     8             -0.161          0.374
V–V   10.10–10.10   4             not determined
V–V   11.09–11.09   4             not determined
V–V   12.00–12.00   4             not determined
V–V   12.96–12.97   4             not determined
V–V   13.20–13.20   8             not determined

Our DFT code, HSE06, polymorph S4, the lowest order, run in supercell 100/011/002
Crystal: 96 atoms, lattice volume = 2912.618 Å³
Magnetization: 8.0000 μB (552.0000 up, 544.0000 down)
Absolute magnetization: 15.1525 μB (∫|ρ↑−ρ↓|, with the PAW one-centre terms)
E sigma→0 (E₀):  -442827.520717 eV

Our DFT code, HSE06, polymorph S4, a rival (uuuududu in 100/011/002), run in supercell 100/011/002
Crystal: 96 atoms, lattice volume = 2912.618 Å³
Magnetization: 4.0000 μB (550.0000 up, 546.0000 down)
Absolute magnetization: 15.0929 μB (∫|ρ↑−ρ↓|, with the PAW one-centre terms)
E sigma→0 (E₀):  -442827.518626 eV


Classical Monte Carlo on the fitted couplings, without anisotropy, polymorph S4. Those that aren't determined keep the damped fit's own values. The order parameter m is the root of the spins' share in their strongest wavevector, and the other columns are the largest cell's. χ is from the net moment's mean square with nothing subtracted, so in a cell with a net moment it grows with the cell
T (K)  m, 512 spins  m, 1152 spins  m, 4096 spins  C (k_B a spin)  χ (μB/T a spin)  net moment / saturation  wavevector
77     0.792         0.691          0.592          1.00            0.545            0.176                    0 0 0
98.9   0.784         0.760          0.662          1.10            0.323            0.151                    0 0 0.25
131    0.669         0.694          0.554          0.97            0.609            0.242                    0 0 0.5
162    0.641         0.623          0.593          1.22            0.228            0.164                    0 0 0.5
215    0.626         0.572          0.503          1.15            0.349            0.235                    0 0 0.25
286    0.549         0.509          0.449          1.51            0.0636           0.110                    0 0 0.25
353    0.447         0.369          0.261          1.30            0.0711           0.132                    0 0 0.25
469    0.301         0.230          0.147          1.21            0.014            0.066                    0 0 0.25
600    0.245         0.182          0.110          1.10            0.00434          0.041                    0 0 0.25

Peaks in that Monte Carlo, polymorph S4
spins  peak of m's variance (K)  maximum of smoothed C (K)  its height (k_B a spin)
512    101.22                    379                        1.48
1152   141.51                    329                        1.27
4096   250.77                    300                        1.41
peak of m's variance for 8 sets of couplings drawn from the fit's errors, each cooled through half as many temperatures, 512 spins (K): 33.15, 32.14, 105.74, 134.69, 140.39, 138.03, 137.59, 106.59
their standard deviation (K): 45.89
m at the lowest temperature (2 K), from the smallest cell to the largest: 0.795, 0.941, 0.679
the largest cell's strongest wavevector at the 43 temperatures below the peak: 0 0 0.25 at 26; 0 0 0 at 10; 0 0 0.5 at 7
its highest m there: 0.817
changes of that wavevector where m > 0.7: 29.7–31.88 K, [0.0, 0.0, 0.25] to [0.0, 0.0, 0.0]; 31.88–45.41 K, [0.0, 0.0, 0.0] to [0.0, 0.0, 0.25]

The lowest order after its own relaxation in r²SCAN+U+D4, polymorph S4
state         atoms  volume (Å³ an atom)  space group  E (eV)         gap (eV)  moments (μB)
lowest order  48     30.34                C2           -221761.37746  1.221     N -0.23,-0.45,-0.45,-0.23,-0.45,-0.23,-0.45,-0.23 V +1.19,+1.19,+1.19,+1.19


Our DFT code, the lowest of the runs with spin–orbit coupling, polymorph S4. Fully relativistic potentials give this energy a zero of its own.
  R²SCAN+U gives a shell that isn't half full too little orbital moment, in an f shell by several times, so its orbital and total
  moments here are unreliable
Magnetization: |M| = 3.9995 μB,  M = (+3.7585, +1.3214, -0.3517) μB
E sigma→0 (E₀):  -221432.865685 eV
--- Hubbard shell moments (per corrected site; Tr N in electrons; μ in μ_B) ---
  shell 0 (V): Tr N=3.5254  μ_S=(+1.7589, +0.6180, -0.1669)  μ_L=(-0.0189, -0.0036, -0.0032)  μ=(+1.7400, +0.6144, -0.1701)
  shell 1 (V): Tr N=3.5254  μ_S=(+1.7594, +0.6191, -0.1674)  μ_L=(-0.0222, -0.0112, -0.0001)  μ=(+1.7372, +0.6079, -0.1676)
  shell 2 (V): Tr N=3.5253  μ_S=(+1.7609, +0.6197, -0.1671)  μ_L=(-0.0195, -0.0024, -0.0038)  μ=(+1.7414, +0.6173, -0.1709)
  shell 3 (V): Tr N=3.5253  μ_S=(+1.7613, +0.6188, -0.1675)  μ_L=(-0.0218, -0.0123, -0.0014)  μ=(+1.7395, +0.6065, -0.1689)



Our DFT code, high-frequency dielectric response in HSE06, polymorph S4
The run left the spins that it started with, so it sets no share of exact exchange, and the final method is HSE06+D4.

On the structure relaxed in HSE06+D4, polymorph S4 (48 atoms, C2, 29.156 Å³ an atom). The gaps are between the points of a coarse k-mesh, and so are upper limits
method and order        E (eV)         gap (eV)  net moment (μB)  moments (μB)
HSE06+D4, lowest order  -221425.26767  1.369     4.0              N -0.09,-0.13,-0.13,-0.09,-0.13,-0.09,-0.13,-0.09 V +0.70,+0.70,+0.70,+0.70

The lowest order's own cell after that relaxation, and its moments over 0.3 μB, polymorph S4
a =   4.6036  -4.6034   0.0030  (Å; length 6.510)
b =   4.6036   4.6034   0.0030  (Å; length 6.510)
c =  -1.2183  -0.0000  33.0188  (Å; length 33.041)
element  fractional position   moment (μB)
V        0.1568 0.7531 0.7639  +0.70
V        0.2474 0.8437 0.2361  +0.70
V        0.6535 0.4829 0.7360  +0.70
V        0.5175 0.3470 0.2639  +0.70

Starting structure, polymorph S5, as r²SCAN+rVV10 relaxed it
atoms  volume (Å³ an atom)
48     29.674

Our DFT code, linear response in r²SCAN+U, polymorph S5, in a first state, with U in = V 4.0 eV, cell repeated 1×1×1
Crystal: 48 atoms, lattice volume = 1424.373 Å³
V (atom 8 and its equivalents): n₀ = 3.5517, χ₀ = -0.5616 eV⁻¹, χ = -0.1503 eV⁻¹, U = 4.864 eV
V (atom 9 and its equivalents): n₀ = 3.5715, χ₀ = -0.5484 eV⁻¹, χ = -0.1508 eV⁻¹, U = 4.801 eV
V (atom 10 and its equivalents): n₀ = 3.5516, χ₀ = -0.5616 eV⁻¹, χ = -0.1504 eV⁻¹, U = 4.860 eV
V (atom 11 and its equivalents): n₀ = 3.5716, χ₀ = -0.5483 eV⁻¹, χ = -0.1508 eV⁻¹, U = 4.801 eV

Our DFT code, linear response in r²SCAN+U, polymorph S5, in the lowest state of the search below, with U in = V 4.83 eV, cell repeated 1×1×1
Crystal: 48 atoms, lattice volume = 1424.373 Å³
V (atom 8 and its equivalents): n₀ = 3.5232, χ₀ = -0.5369 eV⁻¹, χ = -0.1494 eV⁻¹, U = 4.826 eV
V (atom 9 and its equivalents): n₀ = 3.5454, χ₀ = -0.5240 eV⁻¹, χ = -0.1495 eV⁻¹, U = 4.776 eV
V (atom 10 and its equivalents): n₀ = 3.5231, χ₀ = -0.5369 eV⁻¹, χ = -0.1494 eV⁻¹, U = 4.825 eV
V (atom 11 and its equivalents): n₀ = 3.5455, χ₀ = -0.5238 eV⁻¹, χ = -0.1495 eV⁻¹, U = 4.776 eV

U by element, polymorph S5. The U used comes from the state before the last search, as the mean over that element's sites, and the last column is how far it moves when recalculated in that search's lowest state
element  U used (eV)  from             change (eV)
V        4.83         linear response  -0.03

Occupation-matrix control in r²SCAN+U, polymorph S5, V with 1 electrons: 5 of 5 starts converged (the shell has 5 high-spin fillings), and the lowest 5 are listed
start            above lowest (eV an ion)  gap (eV)  moments (μB)
↑ x2-y2, ↓ none  0.0000                    1.12      N |m| 0.15 to 0.25 V |m| 0.81 to 1.01
↑ z2, ↓ none     0.0000                    1.13      N |m| 0.15 to 0.25 V |m| 0.81 to 1.01
↑ yz, ↓ none     0.0000                    1.12      N |m| 0.15 to 0.25 V |m| 0.81 to 1.01
↑ xy, ↓ none     0.0000                    1.12      N |m| 0.15 to 0.25 V |m| 0.81 to 1.01
↑ xz, ↓ none     0.1792                    0.67      N |m| 0.12 to 0.16 V |m| 0.82 to 0.89

Our DFT code, U-ramping in r²SCAN+U, polymorph S5 (some columns)
ramp step   1: up U = 0.0000 eV  F+E_penalty+E_count = -221777.03591841 eV  (n_scf = 31, accepted)
ramp step   2: up U = 0.2500 eV  F+E_penalty+E_count = -221776.00334446 eV  (n_scf = 13, accepted)
ramp step   3: up U = 0.5000 eV  F+E_penalty+E_count = -221774.97948605 eV  (n_scf = 13, accepted)
ramp step   4: up U = 1.0000 eV  F+E_penalty+E_count = -221772.95795303 eV  (n_scf = 15, accepted)
ramp step   5: up U = 1.5000 eV  F+E_penalty+E_count = -221770.97100592 eV  (n_scf = 17, accepted)
ramp step   6: up U = 2.2500 eV  F+E_penalty+E_count = -221768.05322019 eV  (n_scf = 19, accepted)
ramp step   7: up U = 3.0000 eV  F+E_penalty+E_count = -221765.20623265 eV  (n_scf = 20, accepted)
ramp step   8: up U = 3.7500 eV  F+E_penalty+E_count = -221762.42511020 eV  (n_scf = 21, accepted)
ramp step   9: up U = 4.5000 eV  F+E_penalty+E_count = -221759.70653803 eV  (n_scf = 23, accepted)
ramp step  10: up U = 4.8300 eV  F+E_penalty+E_count = -221758.52999202 eV  (n_scf = 21, accepted)

The routes to the ground state at that U, polymorph S5. Each is named for its start, which the run is free to leave. The fillings tried have the nominal charge's count of electrons, or one within an electron of it. Where none of them beat the state that the search began with, an element's lowest filling is that state's
route                          E (eV)         gap (eV)  moments (μB)
lowest of all                  -221758.52999  1.124     N -0.15,-0.16,-0.25,-0.19,-0.16,-0.15,-0.25,-0.19 V +0.81,+1.01,+0.81,+1.01
each element's lowest filling  -221758.52999  1.125     N -0.15,-0.16,-0.25,-0.19,-0.16,-0.15,-0.25,-0.19 V +0.81,+1.01,+0.81,+1.01
Our code's search              -221758.52999  1.124     N -0.15,-0.16,-0.25,-0.19,-0.16,-0.15,-0.25,-0.19 V +0.81,+1.01,+0.81,+1.01
U-ramping                      -221758.52999  1.124     N -0.15,-0.16,-0.25,-0.19,-0.16,-0.15,-0.25,-0.19 V +0.81,+1.01,+0.81,+1.01

Unlike fillings after relaxation of the cell and atoms in r²SCAN+U+D4, polymorph S5. The spin orders are calculated on filling 2
state      atoms  volume (Å³ an atom)  space group  E (eV)         gap (eV)  moments (μB)
filling 1  48     30.137               Cc           -221762.87982  1.41      N -0.18,-0.18,-0.24,-0.20,-0.18,-0.18,-0.24,-0.20 V +0.90,+1.03,+0.90,+1.03
filling 2  48     30.14                Cc           -221762.88442  1.406     N -0.20,-0.18,-0.25,-0.18,-0.18,-0.20,-0.25,-0.18 V +1.03,+0.90,+1.03,+0.90
